# A search for the full decomposition for F2-1: Mg3Ga2B4O12

Its self-consistent runs, the preliminary ones and those for corrections included. Energies and band edges depend on the cutoff and k-points, and different programs and functionals share no zero
| Program | Functional | Cutoff (eV) | Cell | Å³/atom | k-points | Energy (eV) | Pressure (GPa) | Largest force (eV/Å) |
| --- | --- | --- | --- | --- | --- | --- | --- | --- |
| VASP | r2scan+rvv10 (spin) | 500 | Ga2B2O6 | 8.589 | 13 | −95.07110 |  | 0.0368 |
| VASP | r2scan+rvv10 | 600 | Ga2B2O6 | 8.534 | 10 | −95.09014 | 0.022 | 0.0010 |
| VASP | r2scan+rvv10 | 600 | Ga2B2O6 | 8.534 | 32 | −95.09104 | 0.049 | 0.0010 |
| VASP | r2scan+rvv10 (spin) | 500 | Mg8B8O20 | 9.500 | 8 | −310.24370 |  | 0.1253 |
| VASP | r2scan+rvv10 | 600 | Mg8B8O20 | 9.356 | 6 | −310.29608 | −0.010 | 0.0275 |
| VASP | r2scan+rvv10 | 600 | Mg8B8O20 | 9.356 | 21 | −310.29709 | 0.003 | 0.0279 |
| VASP | r2scan+rvv10 (spin) | 500 | Mg4Ga4B4O16 | 9.406 | 9 | −255.09398 |  | 0.1736 |
| VASP | r2scan+rvv10 | 600 | Mg4Ga4B4O16 | 9.301 | 8 | −255.14340 | 0.011 | 0.0095 |
| VASP | r2scan+rvv10 | 600 | Mg4Ga4B4O16 | 9.301 | 24 | −255.14543 | 0.010 | 0.0096 |
| VASP | r2scan+rvv10 (spin) | 500 | Mg1B2 | 9.393 | 28 | −19.27346 |  | 0.0000 |
| VASP | r2scan+rvv10 | 600 | Mg1B2 | 9.481 | 32 | −19.27207 | 0.012 | 0.0000 |
| VASP | r2scan+rvv10 | 600 | Mg1B2 | 9.481 | 264 | −19.26776 | 0.135 | 0.0000 |
| VASP | r2scan+rvv10 (spin) | 500 | Mg2Ga4 | 18.220 | 10 | −52.80626 |  | 0.0633 |
| VASP | r2scan+rvv10 | 600 | Mg2Ga4 | 18.037 | 15 | −52.77210 | 0.074 | 0.0231 |
| VASP | r2scan+rvv10 | 600 | Mg2Ga4 | 18.037 | 48 | −52.89603 | 0.274 | 0.0699 |
